# Thermal conductivity of the lattice: Ga2Ir3Pb3O12, polymorph F3

The nominal charges in Ga2Ir3Pb3O12 are Ga +3, Ir +4, Pb +2 and O -2.

Thermal conductivity of the lattice of polymorph F3, from three-phonon and isotope scattering in the learned potential (phono3py, relaxation times, with the terms between branches)
Polymorph F3's values are those of ordering F3-1 (Cm, 20 atoms) alone. It stands for 100% of the weight at 300 K, which is its own and that of any other orderings that weren't calculated and are assigned to it. It is periodic, so disorder among the sites isn't included.
| T (K) | Mean over directions (W/(m K)) | Share from coherence between branches |
| --- | --- | --- |
| 100 | 14.2 | 0% |
| 200 | 6.78 | 2% |
| 300 | 4.53 | 6% |
| 600 | 2.48 | 16% |
| 900 | 1.83 | 25% |

At 300 K, in W/(m K)
| Mean | Error bar | Along a | Along b | Along c | Mean with 30 nm grains |
| --- | --- | --- | --- | --- | --- |
| 4.5 | ±1.3 | 1.92 | 10.3 | 1.34 | 2.87 |

Sources of the error bar of F3, added in quadrature
| Source | Arithmetic | Change (W/(m K)) |
| --- | --- | --- |
| Mesh, carried on to an endless one | (4.526 − 3.981)/(∛(336/120) − 1) | 1.331 |
| Range of the constants | 3.943 − 3.981 | −0.038 |

Diffusivity κ/C and effusivity √(κC) of F3, from the mean conductivity and the harmonic heat capacity
| T (K) | κ (W/(m K)) | C (MJ/(m³ K)) | Diffusivity (mm²/s) | Effusivity (W √s/(m² K)) |
| --- | --- | --- | --- | --- |
| 100 | 14.2 | 1.13 | 12.6 | 4020 |
| 300 | 4.53 | 2.54 | 1.78 | 3390 |
| 600 | 2.48 | 3.05 | 0.811 | 2750 |

The modes of F3 at 300 K, with medians weighted by the heat carried as particles
| Median frequency (THz) | Speed (km/s) | Lifetime (ps) | Mean free path (nm) |
| --- | --- | --- | --- |
| 2.2 | 2.07 | 8.3 | 14 |

Anharmonicity of F3
| T (K) | Width ÷ frequency, capped at 100%, mean by heat capacity | Heat capacity in overdamped modes | Anharmonic share of the rms force |
| --- | --- | --- | --- |
| 100 | 0.5% | 0.0% | 17% |
| 300 | 1.9% | 0.0% | 22% |
| 600 | 3.8% | 0.0% | 29% |

Limits and warnings
The bar is the mean's alone, and covers the mesh and the range of the third-order constants, but those constants weren't tested against DFT for F3. It doesn't cover the harmonic supercell's size, four-phonon scattering, the shift of frequencies with temperature or defects, which may matter more.
In F3 a coarser mesh changes the value at 300 K by −12%, so it isn't converged to better than that.
This is the lattice's part alone. If it is a metal, as in the DFT that relaxed it, the electrons carry heat too and scatter the phonons, and both are left out.
The potential has no spins, so magnetic order, its heat capacity and its coupling to the lattice are left out.
For Pb in F3 43% of the rms force isn't harmonic at 600 K, so that element's motion is rough from there.
No separate long-range electric term is added to the phonons, so the splitting of longitudinal from transverse optical modes is missing at Γ and rough near it.
The values are for a perfect crystal, and assume that the phase survives at each temperature.

Wall time and hardware
The test of anharmonicity, the third-order constants and phono3py's three runs, in the learned potential, for F3 (20 atoms in the cell): 424 s on one H100 and 20 CPU cores, both shared with up to five other calculations.


The mesh misses the longest sound waves, which its part of the bar doesn't cover. In other structures that left the conductivity
  too low as a rule, most of all when cold.